# A search for the first reaction for S1: Ba2Ge3Br16

Its self-consistent runs, the preliminary ones and those for corrections included. Energies and band edges depend on the cutoff and k-points, and different programs and functionals share no zero
| Program | Functional | Cutoff (eV) | Cell | Å³/atom | k-points | Energy (eV) | Pressure (GPa) | Largest force (eV/Å) |
| --- | --- | --- | --- | --- | --- | --- | --- | --- |
| VASP | r2scan+rvv10 (spin) | 500 | Ba4Br8 | 34.482 | 6 | −244.60674 |  | 0.0300 |
| VASP | r2scan+rvv10 | 600 | Ba4Br8 | 33.642 | 6 | −244.63728 | 0.013 | 0.0061 |
| VASP | r2scan+rvv10 | 600 | Ba4Br8 | 33.642 | 16 | −244.64336 | 0.026 | 0.0075 |
| VASP | r2scan+rvv10 (spin) | 500 | Ge8Br32 | 37.024 | 2 | −552.25421 |  | 0.1219 |
| VASP | r2scan+rvv10 | 600 | Ge8Br32 | 33.612 | 2 | −552.56861 | −0.032 | 0.0029 |
| VASP | r2scan+rvv10 | 600 | Ge8Br32 | 33.612 | 4 | −552.57059 | −0.041 | 0.0062 |
| VASP | r2scan+rvv10 | 600 | O1H2 | 650.000 | 1 | −15.06425 | −0.002 | 0.0013 |
| VASP | r2scan+rvv10 | 600 | O1H2 | 650.000 | 1 | −15.06427 | −0.002 | 0.0012 |
| VASP | r2scan+rvv10 (spin) | 500 | H24O12 | 7.553 | 6 | −189.25167 |  | 0.1471 |
| VASP | r2scan+rvv10 | 600 | H24O12 | 7.623 | 6 | −189.36404 | 0.038 | 0.0118 |
| VASP | r2scan+rvv10 | 600 | H24O12 | 7.623 | 16 | −189.36405 | −0.232 | 0.0119 |
| VASP | r2scan+rvv10 (spin) | 500 | H24O12 | 7.799 | 6 | −189.14530 |  | 0.1302 |
| VASP | r2scan+rvv10 | 600 | H24O12 | 7.701 | 6 | −189.29031 | 0.011 | 0.0062 |
| VASP | r2scan+rvv10 | 600 | H24O12 | 7.701 | 18 | −189.29003 | −0.193 | 0.0065 |
| VASP | r2scan+rvv10 (spin) | 500 | H8O4 | 6.227 | 12 | −63.04217 |  | 0.1829 |
| VASP | r2scan+rvv10 | 600 | H8O4 | 6.064 | 12 | −63.09340 | 0.126 | 0.0226 |
| VASP | r2scan+rvv10 | 600 | H8O4 | 6.064 | 40 | −63.09294 | −0.169 | 0.0225 |
| VASP | r2scan+rvv10 (spin) | 500 | Ba4H8Br8O4 | 21.218 | 6 | −308.25787 |  | 0.1318 |
| VASP | r2scan+rvv10 | 600 | Ba4H8Br8O4 | 20.712 | 6 | −308.35086 | 0.031 | 0.0284 |
| VASP | r2scan+rvv10 | 600 | Ba4H8Br8O4 | 20.712 | 15 | −308.35658 | −0.008 | 0.0292 |
| VASP | r2scan+rvv10 (spin) | 500 | Ba2H8Br4O4 | 16.047 | 8 | −185.88670 |  | 0.1783 |
| VASP | r2scan+rvv10 | 600 | Ba2H8Br4O4 | 15.621 | 6 | −185.95471 | −0.002 | 0.0110 |
| VASP | r2scan+rvv10 | 600 | Ba2H8Br4O4 | 15.621 | 24 | −185.95703 | −0.068 | 0.0121 |
